# Excerpts of the DFT runs: K3RbV8Ag3AuO24

Calculated with VASP (r²SCAN+rVV10).

The nominal charges in K3RbV8Ag3AuO24 are K +1, Rb +1, V +5, Ag +1, Au +1 and O -2.

VASP, the last line of OSZICAR for every state that had DFT:
polymorph F1, state F1-1, 40 atoms: 1 F= -.49910723E+03 E0= -.49910723E+03  d E =-.158471E-14
    E0 / atoms = -499.10723 / 40 = -12.47768 eV
polymorph F1, state F1-2, 40 atoms: 1 F= -.49904218E+03 E0= -.49904218E+03  d E =-.150403E-20
    E0 / atoms = -499.04218 / 40 = -12.47605 eV
polymorph S34, state S34, 40 atoms: 1 F= -.49868493E+03 E0= -.49868493E+03  d E =-.513313E-72
    E0 / atoms = -498.68493 / 40 = -12.46712 eV
polymorph S43, state S43, 40 atoms: 1 F= -.49864206E+03 E0= -.49864206E+03  d E =-.490783E-11
    E0 / atoms = -498.64206 / 40 = -12.46605 eV
polymorph S34, state S69, 40 atoms: 1 F= -.49864112E+03 E0= -.49864112E+03  d E =-.169210E-65
    E0 / atoms = -498.64112 / 40 = -12.46603 eV
polymorph S36, state S36, 40 atoms: 1 F= -.49862393E+03 E0= -.49862393E+03  d E =-.493728E-37
    E0 / atoms = -498.62393 / 40 = -12.46560 eV
polymorph S159, state S159, 40 atoms: 1 F= -.49860083E+03 E0= -.49860083E+03  d E =-.137278E-24
    E0 / atoms = -498.60083 / 40 = -12.46502 eV
polymorph F3, state F3-1, 40 atoms: 1 F= -.49858691E+03 E0= -.49858691E+03  d E =-.335533E-35
    E0 / atoms = -498.58691 / 40 = -12.46467 eV
polymorph F2, state F2-1, 40 atoms: 1 F= -.49858064E+03 E0= -.49858064E+03  d E =-.143535E-28
    E0 / atoms = -498.58064 / 40 = -12.46452 eV
polymorph F1, state F1-13, 40 atoms: 1 F= -.49855071E+03 E0= -.49855071E+03  d E =-.101104E-25
    E0 / atoms = -498.55071 / 40 = -12.46377 eV
polymorph F2-5, state F2-5, 40 atoms: 1 F= -.49854373E+03 E0= -.49854373E+03  d E =-.219856E-14
    E0 / atoms = -498.54373 / 40 = -12.46359 eV
polymorph F3, state F3-4, 40 atoms: 1 F= -.49853774E+03 E0= -.49853774E+03  d E =-.381562E-19
    E0 / atoms = -498.53774 / 40 = -12.46344 eV
polymorph S51, state S51, 40 atoms: 1 F= -.49852444E+03 E0= -.49852444E+03  d E =-.470583E-78
    E0 / atoms = -498.52444 / 40 = -12.46311 eV
polymorph S46, state S46, 40 atoms: 1 F= -.49849557E+03 E0= -.49849557E+03  d E =-.445714E-54
    E0 / atoms = -498.49557 / 40 = -12.46239 eV
polymorph F2, state F2-6, 40 atoms: 1 F= -.49846958E+03 E0= -.49846958E+03  d E =-.456209E-82
    E0 / atoms = -498.46958 / 40 = -12.46174 eV
polymorph F3, state F3-7, 40 atoms: 1 F= -.49838017E+03 E0= -.49838017E+03  d E =-.412060E-44
    E0 / atoms = -498.38017 / 40 = -12.45950 eV
polymorph S982, state S982, 40 atoms: 1 F= -.49834957E+03 E0= -.49834957E+03  d E =-.650812E-38
    E0 / atoms = -498.34957 / 40 = -12.45874 eV
polymorph S731, state S731, 40 atoms: 1 F= -.49830414E+03 E0= -.49830414E+03  d E =-.101134E-19
    E0 / atoms = -498.30414 / 40 = -12.45760 eV
polymorph S751, state S751, 40 atoms: 1 F= -.49830143E+03 E0= -.49830143E+03  d E =-.157516E-18
    E0 / atoms = -498.30143 / 40 = -12.45754 eV
polymorph F2, state F2-36, 40 atoms: 1 F= -.49822703E+03 E0= -.49822703E+03  d E =-.586891E-29
    E0 / atoms = -498.22703 / 40 = -12.45568 eV
polymorph S722, state S722, 40 atoms: 1 F= -.49820834E+03 E0= -.49820834E+03  d E =-.252662E-43
    E0 / atoms = -498.20834 / 40 = -12.45521 eV
polymorph F3, state F3-56, 40 atoms: 1 F= -.49816021E+03 E0= -.49816021E+03  d E =-.254049E-35
    E0 / atoms = -498.16021 / 40 = -12.45401 eV
polymorph F2, state F2-112, 40 atoms: 1 F= -.49799468E+03 E0= -.49799468E+03  d E =-.273900E-23
    E0 / atoms = -497.99468 / 40 = -12.44987 eV
polymorph S922, state S922, 40 atoms: 1 F= -.49779244E+03 E0= -.49779244E+03  d E =-.643179E-65
    E0 / atoms = -497.79244 / 40 = -12.44481 eV
polymorph F1, state F1-SQS, 40 atoms: 1 F= -.49748251E+03 E0= -.49748251E+03  d E =-.181804E-26
    E0 / atoms = -497.48251 / 40 = -12.43706 eV
polymorph F4, state F4-1, 40 atoms: 1 F= -.49739461E+03 E0= -.49739461E+03  d E =-.377147E-19
    E0 / atoms = -497.39461 / 40 = -12.43487 eV
polymorph F4, state F4-187, 40 atoms: 1 F= -.49711102E+03 E0= -.49711102E+03  d E =-.650495E-17
    E0 / atoms = -497.11102 / 40 = -12.42778 eV
The same for the competing phases that are in no reaction up to 1200 K:
K2O8V3, 26 atoms: 1 F= -.28767542E+03 E0= -.28767542E+03  d E =-.157903E-23  mag=     1.9999
    E0 / atoms = -287.67542 / 26 = -11.06444 eV
AgAu, 2 atoms: 1 F= -.68357390E+02 E0= -.68356212E+02  d E =-.235637E-02
    E0 / atoms = -68.35621 / 2 = -34.17811 eV
Ag3Au, 4 atoms: 1 F= -.10596063E+03 E0= -.10595859E+03  d E =-.406331E-02
    E0 / atoms = -105.95859 / 4 = -26.48965 eV
K2O13V5, 40 atoms: 1 F= -.44353707E+03 E0= -.44353707E+03  d E =-.520612E-26  mag=     2.0003
    E0 / atoms = -443.53707 / 40 = -11.08843 eV

VASP's OSZICAR for state F1-1:
       N       E                     dE             d eps       ncg     rms          rms(c)
DAV:   1    -0.512805629887E+03   -0.51281E+03   -0.14309E+01  8220   0.655E+01    0.366E+01
DAV:   2    -0.512115693995E+03    0.68994E+00   -0.27134E+01  8145   0.861E+01    0.388E+01
DAV:   3    -0.500503576829E+03    0.11612E+02   -0.10456E+01  7635   0.799E+01    0.167E+01
DAV:   4    -0.499478555044E+03    0.10250E+01   -0.21363E+00  7995   0.262E+01    0.526E+00
DAV:   5    -0.499123877617E+03    0.35468E+00   -0.65954E-01  7890   0.996E+00    0.166E+00
DAV:   6    -0.499112488117E+03    0.11390E-01   -0.11347E-01  8085   0.354E+00    0.109E+00
DAV:   7    -0.499107901549E+03    0.45866E-02   -0.25391E-02  8535   0.167E+00    0.615E-01
DAV:   8    -0.499107528034E+03    0.37352E-03   -0.64583E-03  8640   0.626E-01    0.313E-01
DAV:   9    -0.499107048087E+03    0.47995E-03   -0.18798E-03  8565   0.444E-01    0.216E-01
DAV:  10    -0.499107338675E+03   -0.29059E-03   -0.79261E-04  8565   0.315E-01    0.113E-01
DAV:  11    -0.499107253111E+03    0.85564E-04   -0.22911E-04  8415   0.174E-01    0.635E-02
DAV:  12    -0.499107226388E+03    0.26723E-04   -0.77171E-05  6660   0.753E-02    0.298E-02
DAV:  13    -0.499107228700E+03   -0.23113E-05   -0.36245E-05  4875   0.402E-02
   1 F= -.49910723E+03 E0= -.49910723E+03  d E =-.961562E-11

VASP's OUTCAR for state F1-1, positions and forces, with the atoms in the order O O O O O O O O O O O O O O O O O O O O O O O O K K K V V V V V V V V Rb Ag Ag Ag Au:
 POSITION                                       TOTAL-FORCE (eV/Angst)
 -----------------------------------------------------------------------------------
      5.45962     -0.11019      7.12859        -0.009114     -0.001839      0.001287
      3.44927     -0.06831      1.30816         0.001196      0.004171      0.011837
      4.96836     -0.06831      9.96918        -0.001196      0.004171     -0.011837
      1.63216     -0.19613      9.72472         0.011772      0.003580     -0.000869
      7.40803      0.96434      8.80596         0.000673      0.008564     -0.000998
     -0.85111     -0.76359     10.79027        -0.007699      0.005759     -0.006614
      9.26875     -0.76359      0.48707         0.007699      0.005759      0.006614
     -0.30848      0.76406      7.91219        -0.003036      0.002505     -0.003445
      1.75191      2.37449      8.62589        -0.007583      0.005509      0.005256
      5.09223     -2.60731     11.25765        -0.005116     -0.009181      0.004419
      3.32540     -2.60731      0.01969         0.005116     -0.009181     -0.004419
      5.08044      2.31480      8.38659         0.009288      0.002256      0.002345
      6.78548     -0.19613      1.55262        -0.011772      0.003580      0.000869
      2.27355      0.14056      6.93179         0.005747     -0.001972      0.000117
      3.33720      2.31480      2.89075        -0.009288      0.002256     -0.002345
      5.90134     -2.37711      5.49882        -0.001544      0.003526      0.003111
      8.72611      0.76406      3.36515         0.003036      0.002505      0.003445
      0.37108     -0.85898      5.08757         0.009157     -0.009238      0.002489
      6.14408      0.14056      4.34555        -0.005747     -0.001972     -0.000117
      2.95802     -0.11019      4.14875         0.009114     -0.001839     -0.001287
      1.00961      0.96434      2.47138        -0.000673      0.008564      0.000998
      8.04655     -0.85898      6.18977        -0.009157     -0.009238     -0.002489
      2.51629     -2.37711      5.77852         0.001544      0.003526     -0.003111
      6.66573      2.37449      2.65145         0.007583      0.005509     -0.005256
      3.68137     -1.92522      8.26462        -0.003154      0.006065     -0.000402
      4.73627     -1.92522      3.01272         0.003154      0.006065      0.000402
      4.20882      1.95400      5.63867         0.000000     -0.004095      0.000000
      5.78161      0.84450      8.62374        -0.007082     -0.004538      0.008904
      0.72917     -0.93360     11.08447         0.000782     -0.005726      0.008462
      7.68847     -0.93360      0.19287        -0.000782     -0.005726     -0.008462
      1.30104      0.83187      8.27925         0.004580     -0.005867      0.001625
      7.11660      0.83187      2.99809        -0.004580     -0.005867     -0.001625
      1.98104     -0.85359      5.45968        -0.016698      0.002066      0.009055
      6.43660     -0.85359      5.81766         0.016698      0.002066     -0.009055
      2.63602      0.84450      2.65360         0.007082     -0.004538     -0.008904
      5.34562      1.83044     -0.00000         0.000000     -0.010189      0.000000
      3.45970      4.03507      8.58067         0.003168     -0.000778      0.000197
      4.95793      4.03507      2.69667        -0.003168     -0.000778     -0.000197
      4.20882     -4.04469      5.63867         0.000000      0.003604      0.000000
      5.34562     -2.73891     -0.00000         0.000000      0.000955      0.000000
 -----------------------------------------------------------------------------------
    total drift:                               -0.000000     -0.000651      0.000000
